# More states and competing phases in DFT: Na4Li4In5Cu5P6

DFT here is VASP in r²SCAN+rVV10.

InCu3, as DFT relaxed it:
P63/mmc; a 5.417, b 5.417, c 4.293, α 90.0, β 90.0, γ 120.0
In 2c 0.333 0.667 0.250
Cu 6h 0.157 0.313 0.750
In has 12 neighbours at 2.71 Å; Cu has 12 neighbours at 2.55–2.87 Å.

The relaxation of InCu3 on the coarser k-mesh, printed by the script:
step   energy/eV  volume/Å³  force/(eV/Å)  pressure/GPa  cycles
   1  -107.80949    110.514        0.0225        -1.743      10
   2  -107.81714      109.1        0.0016        -0.076      13

VASP's OSZICAR for InCu3, on the final 8×7×7 k-mesh:
       N       E                     dE             d eps       ncg     rms          rms(c)
DAV:   1    -0.108253583522E+03   -0.10825E+03   -0.34399E+00  8384   0.215E+01    0.777E+00
DAV:   2    -0.108056627680E+03    0.19696E+00   -0.37855E+00  8344   0.308E+01    0.504E+00
DAV:   3    -0.107865735859E+03    0.19089E+00   -0.64151E-01  8144   0.154E+01    0.114E+00
DAV:   4    -0.107871341742E+03   -0.56059E-02   -0.24921E-02  9664   0.189E+00    0.800E-01
DAV:   5    -0.107871625641E+03   -0.28390E-03   -0.42935E-03  9120   0.102E+00    0.407E-01
DAV:   6    -0.107871651864E+03   -0.26223E-04   -0.70076E-04  8584   0.711E-01    0.125E-01
DAV:   7    -0.107871656865E+03   -0.50017E-05   -0.57223E-05  9056   0.766E-02    0.222E-02
DAV:   8    -0.107871660406E+03   -0.35403E-05   -0.29160E-06  4440   0.260E-02    0.249E-02
DAV:   9    -0.107871660167E+03    0.23902E-06   -0.94685E-07  3592   0.212E-02
   1 F= -.10787166E+03 E0= -.10786405E+03  d E =-.152252E-01

Cu, as DFT relaxed it:
Fm-3m; a 3.561, b 3.561, c 3.561, α 90.0, β 90.0, γ 90.0
Cu 4a 0.000 0.000 0.000
Cu has 12 neighbours at 2.52 Å.

The relaxation of Cu on the coarser k-mesh, printed by the script:
step  energy/eV  volume/Å³  force/(eV/Å)  pressure/GPa  cycles
   1  -10.55191     11.454             0        -2.731       8
   2  -10.55364     11.261             0        -0.175      11
   3  -10.54622     11.261             0         0.395       8
   4  -10.54627     11.286             0        -0.132      12

VASP's OSZICAR for Cu, on the final 16×16×16 k-mesh:
       N       E                     dE             d eps       ncg     rms          rms(c)
DAV:   1    -0.106254154828E+02   -0.10625E+02   -0.66552E-01  6004   0.853E+00    0.321E+00
DAV:   2    -0.105714252997E+02    0.53990E-01   -0.10028E+00  7188   0.109E+01    0.164E+00
DAV:   3    -0.105464818891E+02    0.24943E-01   -0.16833E-01  7212   0.416E+00    0.105E-01
DAV:   4    -0.105470210591E+02   -0.53917E-03   -0.15921E-03  7096   0.243E-01    0.528E-02
DAV:   5    -0.105470347715E+02   -0.13712E-04   -0.20643E-05  6572   0.570E-02    0.272E-02
DAV:   6    -0.105470245210E+02    0.10250E-04   -0.45986E-05  7136   0.574E-02    0.409E-03
DAV:   7    -0.105470248408E+02   -0.31983E-06   -0.86348E-07  6920   0.887E-03    0.235E-03
DAV:   8    -0.105470249001E+02   -0.59231E-07   -0.22248E-08  4140   0.131E-03
   1 F= -.10547025E+02 E0= -.10546271E+02  d E =-.150812E-02

In3Cu10, as DFT relaxed it:
P63/m; a 9.662, b 9.662, c 4.316, α 90.0, β 90.0, γ 120.0
In 6h 0.745 0.639 0.750
Cu 6h 0.049 0.880 0.750
Cu 6h 0.978 0.562 0.750
Cu 6h 0.294 0.794 0.750
Cu 2c 0.333 0.667 0.250
In has 12 neighbours at 2.66–2.75 Å; Cu has 12 neighbours at 2.52–2.87 Å.

The relaxation of In3Cu10 on the coarser k-mesh, printed by the script:
step   energy/eV  volume/Å³  force/(eV/Å)  pressure/GPa  cycles
   1  -344.52346    354.132        0.0725        -1.852      23
   2    -344.594    350.171        0.0355        -0.607      14
   3  -344.58997    348.226         0.009          1.04      15
   4  -344.59494    349.474        0.0038        -0.482      16
   5   -344.5867    347.783        0.0237         0.858      16
   6  -344.59277    348.858        0.0051         0.008      15
   7  -344.48232    348.858        0.0331         0.355      24
   8  -344.51255     349.42         0.019        -0.093      15
   9  -344.51773    348.989        0.0068        -0.256      14
  10  -344.51603    348.235        0.0048         1.099      15
  11  -344.51742    348.848         0.004        -0.471      14
  12  -344.46912     344.61        0.1582         1.944      17
  13   -344.5158    348.278        0.0104         0.442      17
  14  -344.51719    348.581        0.0049        -2.662      25
  15  -344.34422    338.669        0.1449         3.972      14
  16  -344.49268    344.954        0.0325         2.423      15
  17   -344.5089     346.72        0.0111          1.31      17
  18  -344.51726    348.701         0.009         0.347      17
  19  -344.51772    349.338        0.0055        -0.726      15
  20  -344.51764    348.903        0.0041        -0.146      17

VASP's OSZICAR for In3Cu10, on the final 8×4×4 k-mesh:
       N       E                     dE             d eps       ncg     rms          rms(c)
DAV:   1    -0.346047547839E+03   -0.34605E+03   -0.13144E+01 12184   0.311E+01    0.156E+01
DAV:   2    -0.344976050223E+03    0.10715E+01   -0.14668E+01 11600   0.479E+01    0.978E+00
DAV:   3    -0.344592012290E+03    0.38404E+00   -0.35258E+00 11432   0.312E+01    0.405E+00
DAV:   4    -0.344525659761E+03    0.66353E-01   -0.36798E-01 12176   0.983E+00    0.240E+00
DAV:   5    -0.344539359404E+03   -0.13700E-01   -0.13991E-01 14000   0.254E+00    0.233E+00
DAV:   6    -0.344550089865E+03   -0.10730E-01   -0.26369E-02 13880   0.187E+00    0.317E+00
DAV:   7    -0.344542801279E+03    0.72886E-02   -0.25357E-02 11136   0.315E+00    0.157E+00
DAV:   8    -0.344538671583E+03    0.41297E-02   -0.17299E-02 12448   0.193E+00    0.111E+00
DAV:   9    -0.344538844399E+03   -0.17282E-03   -0.80744E-03 14184   0.642E-01    0.862E-01
DAV:  10    -0.344539054871E+03   -0.21047E-03   -0.76550E-04 12688   0.260E-01    0.914E-01
DAV:  11    -0.344538931421E+03    0.12345E-03   -0.19140E-04 11040   0.106E-01    0.808E-01
DAV:  12    -0.344538799943E+03    0.13148E-03   -0.19373E-04 11408   0.202E-01    0.648E-01
DAV:  13    -0.344538741299E+03    0.58645E-04   -0.25590E-04 11464   0.137E-01    0.553E-01
DAV:  14    -0.344538755027E+03   -0.13729E-04   -0.96343E-05 10456   0.866E-02    0.510E-01
DAV:  15    -0.344538759063E+03   -0.40360E-05   -0.43923E-06  4680   0.492E-02
   1 F= -.34453876E+03 E0= -.34451766E+03  d E =-.422061E-01

In4Cu9, as DFT relaxed it:
P-43m; a 9.052, b 9.052, c 9.052, α 90.0, β 90.0, γ 90.0
In 12i 0.192 0.536 0.192
In 4e 0.867 0.133 0.867
Cu 12i 0.675 0.971 0.325
Cu 6f 0.358 0.000 0.000
Cu 6g 0.500 0.500 0.853
Cu 4e 0.331 0.331 0.331
Cu 4e 0.402 0.402 0.598
Cu 4e 0.834 0.166 0.166
In has 10 or 11 neighbours at 2.57–3.11 Å; Cu has 9 to 13 neighbours at 2.48–2.97 Å.

The relaxation of In4Cu9 on the coarser k-mesh, printed by the script:
step   energy/eV  volume/Å³  force/(eV/Å)  pressure/GPa  cycles
   1  -736.65506    755.152        0.1018        -3.011      53
   2  -736.76874    735.287        0.0303         1.077      16
   3  -736.79308    740.298        0.0071         0.995      33
   4  -736.55499    763.794        0.0265        -2.613      14
   5  -736.78366    746.629        0.0096        -0.908      17
   6  -736.79328    743.594        0.0066        -0.143      15
   7  -736.79503    742.996        0.0082        -0.305      26
   8  -736.63148    726.296        0.1556         2.811      15
   9  -736.79565     741.51         0.016         0.336      16
  10  -736.79446    742.288        0.0046        -0.861      18
  11  -736.72854     730.97        0.0273         2.027      14
  12    -736.793    738.872        0.0029         0.506      29
  13  -736.79376    740.132        0.0027         0.338      16
  14  -736.79185    742.732        0.0093        -1.105      16
  15   -736.7977    740.739        0.0022         0.534      14
  16  -736.78371    745.827        0.0091        -0.342      22
  17  -736.79267    743.832         0.004        -0.229      16
  18  -736.79371    739.642        0.0108         0.488      15
  19  -736.79321     742.49        0.0019         0.266      20
  20  -736.79362    743.207        0.0015        -0.457      18
  21  -736.77865    736.361        0.0076         0.965      14
  22  -736.79642    740.999        0.0023         0.223      20
  23  -736.79474    741.719        0.0018        -0.212      18
  24  -736.79449    741.367        0.0017          0.62      23
  25  -736.79525     741.63        0.0016        -0.087      21

VASP's OSZICAR for In4Cu9, on the final 4×4×4 k-mesh:
       N       E                     dE             d eps       ncg     rms          rms(c)
DAV:   1    -0.739526904323E+03   -0.73953E+03   -0.23622E+01 12825   0.309E+01    0.191E+01
DAV:   2    -0.737995226478E+03    0.15317E+01   -0.28148E+01 12600   0.419E+01    0.122E+01
DAV:   3    -0.737039894144E+03    0.95533E+00   -0.49440E+00 11730   0.195E+01    0.306E+00
DAV:   4    -0.737071174132E+03   -0.31280E-01   -0.28692E-01 12870   0.532E+00    0.283E+00
DAV:   5    -0.737075578952E+03   -0.44048E-02   -0.69671E-02 13575   0.213E+00    0.213E+00
DAV:   6    -0.737079256864E+03   -0.36779E-02   -0.22410E-02 13710   0.130E+00    0.448E-01
DAV:   7    -0.737079376938E+03   -0.12007E-03   -0.92000E-03 12180   0.125E+00    0.301E-01
DAV:   8    -0.737079237957E+03    0.13898E-03   -0.15271E-03 11700   0.497E-01    0.180E-01
DAV:   9    -0.737079254278E+03   -0.16322E-04   -0.63133E-04 12330   0.183E-01    0.932E-02
DAV:  10    -0.737079264627E+03   -0.10349E-04   -0.18368E-04 11655   0.870E-02    0.672E-02
DAV:  11    -0.737079264105E+03    0.52173E-06   -0.68356E-05  7560   0.773E-02
   1 F= -.73707926E+03 E0= -.73706669E+03  d E =-.251460E-01
